# Inelastic neutron scattering: Cs15Na3Nb2V2AsPO24, polymorph S256

The nominal charges in Cs15Na3Nb2V2AsPO24 are Cs +1, Na +1, Nb +5, V +5, As +5, P +5 and O -2.

Inelastic neutron scattering of polymorph S256: peaks of a powder's coherent one-phonon spectrum at 20 K, from the learned potential's phonons, averaged over Q from 2 to 10 1/Å
A peak is a bin, 1.30 meV wide, that stands over three combined standard errors above the dip between it and any higher one. The search starts after the first bin that lies wholly above 0.1 THz, and at most the ten highest are listed.
| Energy (meV) | THz | S (fm² per meV and atom) | Standard error of S over ten batches of directions |
| --- | --- | --- | --- |
| 4.6 | 1.10 | 0.2268 | ±0.0024 |
| 13.7 | 3.31 | 0.1553 | ±0.0009 |
| 17.6 | 4.26 | 0.1618 | ±0.0012 |
| 35.9 | 8.67 | 0.0332 | ±0.0004 |
| 39.8 | 9.62 | 0.0582 | ±0.0006 |
| 43.7 | 10.57 | 0.0327 | ±0.0004 |
| 46.3 | 11.20 | 0.0318 | ±0.0004 |
| 50.2 | 12.14 | 0.0246 | ±0.0004 |
| 69.8 | 16.87 | 0.0185 | ±0.0002 |
| 101.1 | 24.44 | 0.0243 | ±0.0002 |

Limits and warnings
The bars cover the sampling alone. Incoherent scattering, absorption, scattering by several phonons and the modes' widths are left out, as is which Q and E an instrument can reach.
With the force constants interpolated between the supercell's own wave vectors, S256 has imaginary modes down to 0.31i THz, which are left out of any sum that meets them. At q = (0, 1/2, 0) in the conventional cell's reciprocal axes, interpolation gives 0.31i THz, and a supercell that holds that wave vector gives 0.21i THz. So the potential has a weak instability there, and values that hang on the lowest modes are unsure.
In S256 54% of the rms force at 600 K isn't harmonic, so its values at that temperature and above are rough.
For O in S256 43% of the rms force isn't harmonic at 300 K, so that element's motion is rough from there.
No separate long-range electric term is added to the phonons, so the splitting of longitudinal from transverse optical modes is missing at Γ and rough near it.

Wall time and hardware
The phonons, the pair distributions and the neutron spectra together, in the learned potential, for S256 (48 atoms in the cell): 60 s on one H100 and 20 CPU cores, both shared with up to five other calculations.
